# Thermal expansion and heat capacity: SrEuCdSe3O9, polymorph S790

The nominal charges in SrEuCdSe3O9 are Sr +2, Eu +2, Cd +2, Se +4 and O -2.

Thermal expansion and heat capacity of polymorph S790, from harmonic phonons in the learned potential
| At 300 K | Value | Error bar | The bar covers |
| --- | --- | --- | --- |
| Volume expansion, first order (10⁻⁶/K) | 42.4 | ±10.5 | supercell, mesh and strain; the two theories |
| Volume expansion, quasi-harmonic over volume (10⁻⁶/K) | 51.8 | ±9.6 | the two theories; the fit's range |
| Grüneisen parameter, αBV/Cv | 1.08 | ±0.27 | supercell, mesh and strain; the two theories |
| Cp (J/(K mol of atoms)) | 19.99 | ±0.15 | supercell, mesh and strain; the expansion's bar |
| Vibrational entropy (J/(K mol of atoms)) | 25.08 | ±0.09 | supercell, mesh and strain |
| Static bulk modulus (GPa) | 56.7 | ±0.2 | supercell, mesh and strain |
| Bulk modulus, quasi-harmonic over volume (GPa) | 51.6 | ±1.5 | the fit's range |
| Cp (J/(g K)) | 0.409 | ±0.003 | supercell, mesh and strain; the expansion's bar |
| Debye temperature of the hot limit, from the mean square frequency (K) | 770 | not calculated | nothing |

Linear expansion of S790 at 300 K, to first order (10⁻⁶/K)
| Run | Along a | Along b | Along c | Least principal value | Middle | Greatest |
| --- | --- | --- | --- | --- | --- | --- |
| Main | 18.5 | 17.9 | 13.1 | −5.2 | 15.6 | 32.1 |
| Repeated with other settings | 27.1 | 14.4 | 12.8 | 3.7 | 10.1 | 33.2 |

Against temperature
| T (K) | Volume expansion, first order (10⁻⁶/K) | Volume expansion, quasi-harmonic over volume (10⁻⁶/K) | Cp, first order (J/(g K)) | Bulk modulus, quasi-harmonic over volume (GPa) |
| --- | --- | --- | --- | --- |
| 100 | 27.5 | 33.6 | 0.223 | 55.0 |
| 200 | 38.4 | 46.2 | 0.343 | 53.3 |
| 300 | 42.4 | 51.8 | 0.409 | 51.6 |
| 400 | 44.3 | 55.5 | 0.449 | 49.8 |
| 600 | 45.9 | none | 0.491 | none |
| 900 | 46.8 | none | 0.520 | none |

Sources of the error bar on the first-order volume expansion of S790, added in quadrature
| Source | Arithmetic | Change (10⁻⁶/K) |
| --- | --- | --- |
| supercell, mesh and strain | 47.05 − 42.40 | 4.65 |
| the two theories | 51.81 − 42.40 | 9.41 |

Limits and warnings
No bar covers anharmonicity beyond the quasi-harmonic level or the functional's error.
With the force constants interpolated between the supercell's own wave vectors, S790 has imaginary modes down to 0.26i THz, which are left out of any sum that meets them. At q = (−1/12, 1/12, 1/6) in the conventional cell's reciprocal axes, interpolation gives 0.26i THz, and a supercell that holds that wave vector gives 0.46 THz. So that mode is an artefact of the interpolation.
The potential has no spins, so magnetic order, its heat capacity and its coupling to the lattice are left out.
For Cd in S790 44% of the rms force isn't harmonic at 300 K, so that element's motion is rough from there.
No separate long-range electric term is added to the phonons, so the splitting of longitudinal from transverse optical modes is missing at Γ and rough near it.
Values above room temperature assume that the phase survives.

Wall time and hardware
The relaxation and the phonons at rest, under strain and at each volume, with their tests, in the learned potential, for S790 (60 atoms in the cell): 71 s on one H100 and 20 CPU cores, both shared with up to five other calculations.
